# Inelastic neutron scattering: Li4Fe2SnBr14, polymorph S111

The nominal charges in Li4Fe2SnBr14 are Li +1, Fe +3, Sn +4 and Br -1.

Inelastic neutron scattering of polymorph S111: peaks of a powder's coherent one-phonon spectrum at 20 K, from the learned potential's phonons, averaged over Q from 2 to 10 1/Å
A peak is a bin, 0.52 meV wide, that stands over three combined standard errors above the dip between it and any higher one. The search starts after the first bin that lies wholly above 0.1 THz, and at most the ten highest are listed.
| Energy (meV) | THz | S (fm² per meV and atom) | Standard error of S over ten batches of directions |
| --- | --- | --- | --- |
| 4.9 | 1.20 | 0.3067 | ±0.0151 |
| 7.6 | 1.83 | 0.2935 | ±0.0078 |
| 9.6 | 2.33 | 0.2720 | ±0.0031 |
| 12.8 | 3.08 | 0.1818 | ±0.0023 |
| 13.8 | 3.34 | 0.1840 | ±0.0018 |
| 14.8 | 3.59 | 0.2115 | ±0.0048 |
| 16.9 | 4.09 | 0.0562 | ±0.0016 |
| 18.5 | 4.47 | 0.0723 | ±0.0017 |
| 20.6 | 4.97 | 0.0606 | ±0.0011 |
| 23.2 | 5.60 | 0.0725 | ±0.0016 |

Limits and warnings
The bars cover the sampling alone. Incoherent scattering, absorption, scattering by several phonons and the modes' widths are left out, as is which Q and E an instrument can reach.
In S111 45% of the rms force at 600 K isn't harmonic, so its values at that temperature and above are rough.
For Li in S111 48% of the rms force isn't harmonic at 300 K, so that element's motion is rough from there.
No separate long-range electric term is added to the phonons, so the splitting of longitudinal from transverse optical modes is missing at Γ and rough near it.
The potential has no spins, and magnetic scattering is left out.

Wall time and hardware
The phonons, the pair distributions and the neutron spectra together, in the learned potential, for S111 (63 atoms in the cell): 39 s on one H100 and 20 CPU cores, both shared with up to five other calculations.
